# The study of a defect in HSE06 for F1-1: Cs5K5Rb6Tl5Au6Cl18F9

Its self-consistent runs, the preliminary ones and those for corrections included. Energies and band edges depend on the cutoff and k-points, and different programs and functionals share no zero. A gap that is reported also takes in k-points off these meshes
| Program | Functional | Cutoff (eV) | Cell | Å³/atom | k-points | Energy (eV) | Band edges on its mesh (eV) | Pressure (GPa) | Largest force (eV/Å) |
| --- | --- | --- | --- | --- | --- | --- | --- | --- | --- |
| Our DFT code | r2scan+rvv10 | 500 | Cs5Rb6K5Tl5Au6Cl18F9 | 28.840 | 6 | −218873.59864 | 3.1886 6.5690 | −0.037 | 0.0377 |
| Our DFT code | r2scan+rvv10 | 500 | Cs5Rb6K5Tl5Au6Cl18F9 | 28.775 | 6 | −218873.60335 | 3.2143 6.5734 | −0.001 | 0.0045 |
| Our DFT code | r2scan+rvv10 | 500 | Cs5Rb6K5Tl5Au6Cl18F9 | 28.775 | 19 | −218873.60339 | 3.2275 6.5653 | −0.000 | 0.0045 |
| Our DFT code | r2scan (the frozen core as stored) | 500 | Cs5Rb6K5Tl5Au6Cl18F9 | 28.775 | 6 | −218947.54606 | 3.2290 6.6203 | 0.768 | 0.0190 |
| Our DFT code | r2scan (the frozen core as stored) | 500 | Cs5Rb6K5Tl5Au6Cl18F9 | 28.775 | 19 | −218947.54610 | 3.2421 6.6121 | 0.768 | 0.0190 |
| Our DFT code | r2scan (the frozen core as stored) | 500 | Cs5Rb6K5Tl5Au6Cl18F9 | 28.775 | 19 | −218947.54610 | 3.2421 6.6121 |  |  |
| Our DFT code | hse06 (the frozen core as stored) | 500 | Cs5Rb6K5Tl5Au6Cl18F9 | 28.775 | 3 | −218622.88320 | 2.8512 6.8268 |  |  |
| Our DFT code | r2scan (the frozen core as stored) | 500 | Cs5Rb6K5Tl5Au6Cl18F9 | 28.775 | 10 | −218947.54607 | 3.2462 6.6243 | 0.768 | 0.0190 |
| VASP | r2scan | 420 | Cs5Rb6K5Tl5Au6Cl18F9 | 28.775 | 10 | −1042.23633 |  | 0.436 | 0.1751 |
| VASP | r2scan+rvv10 | 420 | Cs5Rb6K5Tl5Au6Cl18F9 | 28.775 | 10 | −1027.49847 |  | −0.264 | 0.1716 |
| Our DFT code | r2scan | 500 | Cs5Rb6K5Tl5Au6Cl18F9 | 28.775 | 6 | −218947.59944 | 3.2311 6.6234 | 0.778 | 0.0164 |
| Our DFT code | r2scan | 500 | Cs5Rb6K5Tl5Au6Cl18F9 | 28.775 | 19 | −218947.59948 | 3.2442 6.6152 | 0.778 | 0.0165 |
| Our DFT code | r2scan | 500 | Cs5Rb6K5Tl5Au6Cl18F9 | 28.775 | 6 | −218947.59944 | 3.2311 6.6234 |  |  |

Its other runs
| Program | Run | Functional | Cutoff or basis | Atoms | k-mesh | Charge | Energy (eV) | Levels round the gap (eV) |
| --- | --- | --- | --- | --- | --- | --- | --- | --- |
| VASP | supercell | pbesol | 300 eV | 54 | one point |  | −192.51132 | −0.823 −0.680 2.334 2.579 |
| VASP | supercell | pbesol | 300 eV | 53 | one point | -1 | −188.70580 | −0.967 −0.791 2.177 2.574 |
| VASP | supercell | pbesol | 300 eV | 53 | one point | -1 | −188.59069 | −0.978 −0.813 2.144 2.408 |
| VASP | supercell | pbesol | 300 eV | 53 | one point | -1 | −188.77002 | −0.965 −0.637 2.334 2.578 |
| VASP | supercell | pbesol | 300 eV | 53 | one point | +1 | −187.91408 | −0.856 −0.711 −0.346 2.495 |
| VASP | supercell | pbesol | 300 eV | 53 | one point | +1 | −187.91574 | −0.858 −0.705 −0.336 2.498 |
| VASP | supercell | pbesol | 300 eV | 53 | one point | +1 | −186.90845 | −0.906 −0.761 0.317 2.438 |
| VASP | supercell | pbesol | 300 eV | 53 | one point |  | −188.34977 | −0.853 −0.527 2.360 2.624; −0.969 −0.851 −0.260 2.381 |
| VASP | supercell | pbesol | 300 eV | 53 | one point |  | −188.35258 | −0.810 −0.541 2.381 2.602; −0.971 −0.807 −0.282 2.400 |
| VASP | supercell | pbesol | 300 eV | 53 | one point |  | −188.35025 | −0.858 −0.517 2.362 2.625; −0.970 −0.856 −0.248 2.382 |
| VASP | supercell | r2scan+rvv10 | 420 eV | 54 | one point |  | −1027.55896 | −0.940 −0.768 2.652 2.808 |
| VASP | supercell | r2scan+rvv10 | 420 eV | 53 | one point | -1 | −977.25359 | −1.109 −0.743 2.568 2.808 |
| VASP | supercell | r2scan+rvv10 | 420 eV | 53 | one point | +1 | −976.47377 | −0.961 −0.851 −0.117 2.720 |
| VASP | supercell | r2scan+rvv10 | 420 eV | 53 | one point |  | −976.84259 | −0.961 −0.565 2.607 2.846; −1.094 −0.959 −0.029 2.627 |
| VASP | supercell distorted for a carrier | pbesol | 300 eV | 53 | one point | -1 | −188.13416 | −1.003 0.648 2.387 2.638 |
| VASP | supercell distorted for a carrier | pbesol | 300 eV | 53 | one point | -1 | −188.16480 | −1.000 0.605 2.390 2.636 |
| VASP | supercell distorted for a carrier | pbesol | 300 eV | 53 | one point | -1 | −188.17235 | −1.006 0.604 2.395 2.639 |
| VASP | supercell distorted for a carrier | pbesol | 300 eV | 53 | one point | -1 | −187.44324 | −0.224 1.056 2.313 2.539 |
| VASP | supercell distorted for a carrier | r2scan+rvv10 | 420 eV | 53 | one point | -1 | −976.50767 | −1.084 0.713 2.631 2.865 |
| VASP | supercell | pbesol | 300 eV | 53 | one point | -1 | −188.77791 | −0.930 −0.642 2.315 2.587 |
| VASP | supercell | pbesol | 300 eV | 54 | one point |  | −192.52030 | −0.765 −0.656 2.294 2.598 |
| VASP | supercell | hse06 | 420 eV | 53 | one point | +1 | −212.88910 | −1.408 −1.214 0.089 3.076 |
| VASP | supercell | hse06 | 420 eV | 54 | one point |  | −217.07037 | −1.330 −1.138 2.922 3.125 |
| VASP | supercell | hse06 | 420 eV | 53 | one point | -1 | −213.68716 | −1.482 −1.115 2.886 3.170 |
| VASP | supercell | hse06 | 420 eV | 53 | one point |  | −213.25589 | −1.372 −0.923 2.906 3.263; −1.543 −1.370 0.195 2.943 |
